# Phonons of F1-1 in DFT: Sr2SnB12O21

Calculated with VASP (r²SCAN+rVV10) and phonopy.

## The displacements

| Run | Atom | Displacement (Å) | Energy above the undisplaced cell (meV) | Restoring force over displacement (eV/Å²) | Electronic steps |
| --- | --- | --- | --- | --- | --- |
| 1 | B 1 | 0.0140 −0.0143 0.0000 | 5.15 | 25.885 | 13 |
| 2 | B 1 | 0.0142 0.0141 −0.0000 | 6.49 | 32.201 | 13 |
| 3 | B 1 | −0.0076 0.0038 0.0181 | 5.82 | 29.613 | 13 |
| 4 | B 3 | 0.0140 −0.0143 0.0000 | 5.06 | 25.566 | 13 |
| 5 | B 3 | 0.0142 0.0141 −0.0000 | 6.77 | 33.108 | 13 |
| 6 | B 3 | −0.0076 0.0038 0.0181 | 6.72 | 33.944 | 12 |
| 7 | B 5 | 0.0140 −0.0143 0.0000 | 7.21 | 35.991 | 12 |
| 8 | B 5 | 0.0142 0.0141 −0.0000 | 7.01 | 35.339 | 12 |
| 9 | B 5 | −0.0076 0.0038 0.0181 | 4.68 | 23.105 | 12 |
| 10 | B 7 | 0.0140 −0.0143 0.0000 | 6.86 | 35.198 | 13 |
| 11 | B 7 | 0.0142 0.0141 −0.0000 | 6.74 | 34.616 | 13 |
| 12 | B 7 | −0.0076 0.0038 0.0181 | 5.87 | 29.264 | 13 |
| 13 | B 9 | 0.0140 −0.0143 0.0000 | 4.72 | 23.109 | 13 |
| 14 | B 9 | 0.0142 0.0141 −0.0000 | 6.77 | 33.675 | 12 |
| 15 | B 9 | −0.0076 0.0038 0.0181 | 5.72 | 29.330 | 12 |
| 16 | B 11 | 0.0140 −0.0143 0.0000 | 5.24 | 26.018 | 12 |
| 17 | B 11 | 0.0142 0.0141 −0.0000 | 6.82 | 33.575 | 11 |
| 18 | B 11 | −0.0076 0.0038 0.0181 | 6.10 | 31.208 | 13 |
| 19 | B 13 | 0.0140 −0.0143 0.0000 | 7.41 | 37.431 | 12 |
| 20 | B 13 | 0.0142 0.0141 −0.0000 | 5.71 | 29.100 | 11 |
| 21 | B 13 | −0.0076 0.0038 0.0181 | 5.26 | 26.084 | 13 |
| 22 | B 15 | 0.0140 −0.0143 0.0000 | 7.41 | 37.472 | 13 |
| 23 | B 15 | 0.0142 0.0141 −0.0000 | 6.10 | 31.142 | 12 |
| 24 | B 15 | −0.0076 0.0038 0.0181 | 6.15 | 30.739 | 12 |
| 25 | B 17 | 0.0140 −0.0143 0.0000 | 5.47 | 27.155 | 11 |
| 26 | B 17 | 0.0142 0.0141 −0.0000 | 5.97 | 30.117 | 13 |
| 27 | B 17 | −0.0076 0.0038 0.0181 | 6.02 | 30.175 | 13 |
| 28 | B 19 | 0.0140 −0.0143 0.0000 | 5.27 | 26.321 | 14 |
| 29 | B 19 | 0.0142 0.0141 −0.0000 | 6.16 | 29.949 | 13 |
| 30 | B 19 | −0.0076 0.0038 0.0181 | 7.04 | 35.659 | 11 |
| 31 | B 21 | 0.0140 −0.0143 0.0000 | 6.90 | 34.648 | 12 |
| 32 | B 21 | 0.0142 0.0141 −0.0000 | 6.64 | 33.443 | 12 |
| 33 | B 21 | −0.0076 0.0038 0.0181 | 5.38 | 26.528 | 12 |
| 34 | B 23 | 0.0140 −0.0143 0.0000 | 7.23 | 36.618 | 12 |
| 35 | B 23 | 0.0142 0.0141 −0.0000 | 6.71 | 34.520 | 13 |
| 36 | B 23 | −0.0076 0.0038 0.0181 | 5.65 | 28.467 | 11 |
| 37 | O 25 | 0.0140 −0.0143 0.0000 | 2.21 | 11.212 | 11 |
| 38 | O 25 | 0.0142 0.0141 −0.0000 | 8.74 | 43.441 | 13 |
| 39 | O 25 | −0.0076 0.0038 0.0181 | 4.33 | 21.278 | 10 |
| 40 | O 27 | 0.0140 −0.0143 0.0000 | 6.03 | 30.236 | 12 |
| 41 | O 27 | 0.0142 0.0141 −0.0000 | 3.13 | 15.690 | 12 |
| 42 | O 27 | −0.0076 0.0038 0.0181 | 6.19 | 30.836 | 12 |
| 43 | O 29 | 0.0140 −0.0143 0.0000 | 4.69 | 23.656 | 13 |
| 44 | O 29 | 0.0142 0.0141 −0.0000 | 2.70 | 13.789 | 12 |
| 45 | O 29 | −0.0076 0.0038 0.0181 | 7.02 | 33.917 | 12 |
| 46 | O 31 | 0.0140 −0.0143 0.0000 | 4.89 | 24.458 | 13 |
| 47 | O 31 | 0.0142 0.0141 −0.0000 | 4.35 | 21.567 | 14 |
| 48 | O 31 | −0.0076 0.0038 0.0181 | 6.34 | 31.949 | 12 |
| 49 | O 33 | 0.0140 −0.0143 0.0000 | 4.97 | 24.268 | 12 |
| 50 | O 33 | 0.0142 0.0141 −0.0000 | 6.84 | 34.039 | 12 |
| 51 | O 33 | −0.0076 0.0038 0.0181 | 2.97 | 14.739 | 13 |
| 52 | O 35 | 0.0140 −0.0143 0.0000 | 4.26 | 20.814 | 12 |
| 53 | O 35 | 0.0142 0.0141 −0.0000 | 8.97 | 45.058 | 12 |
| 54 | O 35 | −0.0076 0.0038 0.0181 | 3.45 | 17.899 | 13 |
| 55 | O 37 | 0.0140 −0.0143 0.0000 | 9.04 | 45.024 | 12 |
| 56 | O 37 | 0.0142 0.0141 −0.0000 | 2.89 | 14.199 | 12 |
| 57 | O 37 | −0.0076 0.0038 0.0181 | 4.74 | 24.255 | 14 |
| 58 | O 39 | 0.0140 −0.0143 0.0000 | 2.17 | 11.266 | 11 |
| 59 | O 39 | 0.0142 0.0141 −0.0000 | 9.23 | 45.460 | 13 |
| 60 | O 39 | −0.0076 0.0038 0.0181 | 4.63 | 22.468 | 12 |
| 61 | O 41 | 0.0140 −0.0143 0.0000 | 5.77 | 29.434 | 12 |
| 62 | O 41 | 0.0142 0.0141 −0.0000 | 3.08 | 15.803 | 13 |
| 63 | O 41 | −0.0076 0.0038 0.0181 | 6.37 | 31.511 | 12 |
| 64 | O 43 | 0.0140 −0.0143 0.0000 | 4.68 | 23.512 | 13 |
| 65 | O 43 | 0.0142 0.0141 −0.0000 | 2.94 | 14.485 | 11 |
| 66 | O 43 | −0.0076 0.0038 0.0181 | 6.66 | 32.801 | 13 |
| 67 | O 45 | 0.0140 −0.0143 0.0000 | 4.90 | 24.562 | 13 |
| 68 | O 45 | 0.0142 0.0141 −0.0000 | 4.31 | 21.559 | 12 |
| 69 | O 45 | −0.0076 0.0038 0.0181 | 6.12 | 30.992 | 14 |
| 70 | O 47 | 0.0140 −0.0143 0.0000 | 4.95 | 23.693 | 12 |
| 71 | O 47 | 0.0142 0.0141 −0.0000 | 6.76 | 32.884 | 11 |
| 72 | O 47 | −0.0076 0.0038 0.0181 | 2.71 | 13.911 | 12 |
| 73 | O 49 | 0.0140 −0.0143 0.0000 | 4.87 | 24.322 | 12 |
| 74 | O 49 | 0.0142 0.0141 −0.0000 | 2.98 | 15.007 | 13 |
| 75 | O 49 | −0.0076 0.0038 0.0181 | 6.36 | 31.323 | 12 |
| 76 | O 51 | 0.0140 −0.0143 0.0000 | 9.05 | 45.206 | 12 |
| 77 | O 51 | 0.0142 0.0141 −0.0000 | 2.87 | 14.570 | 13 |
| 78 | O 51 | −0.0076 0.0038 0.0181 | 4.50 | 22.494 | 12 |
| 79 | O 53 | 0.0140 −0.0143 0.0000 | 2.11 | 11.000 | 12 |
| 80 | O 53 | 0.0142 0.0141 −0.0000 | 8.04 | 40.164 | 13 |
| 81 | O 53 | −0.0076 0.0038 0.0181 | 4.13 | 20.346 | 13 |
| 82 | O 55 | 0.0140 −0.0143 0.0000 | 4.18 | 20.763 | 13 |
| 83 | O 55 | 0.0142 0.0141 −0.0000 | 9.48 | 47.537 | 12 |
| 84 | O 55 | −0.0076 0.0038 0.0181 | 3.34 | 16.808 | 12 |
| 85 | O 57 | 0.0140 −0.0143 0.0000 | 6.15 | 30.662 | 13 |
| 86 | O 57 | 0.0142 0.0141 −0.0000 | 3.12 | 15.387 | 12 |
| 87 | O 57 | −0.0076 0.0038 0.0181 | 6.07 | 30.387 | 12 |
| 88 | O 59 | 0.0140 −0.0143 0.0000 | 4.75 | 23.767 | 12 |
| 89 | O 59 | 0.0142 0.0141 −0.0000 | 4.07 | 20.356 | 13 |
| 90 | O 59 | −0.0076 0.0038 0.0181 | 6.31 | 31.286 | 12 |
| 91 | O 61 | 0.0140 −0.0143 0.0000 | 4.59 | 22.935 | 12 |
| 92 | O 61 | 0.0142 0.0141 −0.0000 | 6.68 | 32.836 | 13 |
| 93 | O 61 | −0.0076 0.0038 0.0181 | 2.91 | 14.613 | 12 |
| 94 | O 63 | 0.0140 −0.0143 0.0000 | 4.26 | 20.842 | 12 |
| 95 | O 63 | 0.0142 0.0141 −0.0000 | 8.11 | 40.849 | 12 |
| 96 | O 63 | −0.0076 0.0038 0.0181 | 3.17 | 16.501 | 13 |
| 97 | O 65 | 0.0140 −0.0143 0.0000 | 9.17 | 45.595 | 12 |
| 98 | O 65 | 0.0142 0.0141 −0.0000 | 2.79 | 13.666 | 12 |
| 99 | O 65 | −0.0076 0.0038 0.0181 | 4.61 | 23.609 | 13 |
| 100 | Sr 67 | 0.0140 −0.0143 0.0000 | 1.45 | 7.153 | 13 |
| 101 | Sr 67 | 0.0142 0.0141 −0.0000 | 0.97 | 5.013 | 12 |
| 102 | Sr 67 | −0.0076 0.0038 0.0181 | 1.49 | 7.294 | 12 |
| 103 | Sr 69 | 0.0140 −0.0143 0.0000 | 1.45 | 7.400 | 12 |
| 104 | Sr 69 | 0.0142 0.0141 −0.0000 | 0.87 | 4.661 | 12 |
| 105 | Sr 69 | −0.0076 0.0038 0.0181 | 1.45 | 7.108 | 13 |
| 106 | Sn 71 | 0.0140 −0.0143 0.0000 | 1.65 | 7.518 | 12 |
| 107 | Sn 71 | 0.0142 0.0141 −0.0000 | 0.72 | 3.951 | 12 |
| 108 | Sn 71 | −0.0076 0.0038 0.0181 | 1.12 | 4.878 | 12 |
| 109 | B 1 | −0.0140 0.0143 −0.0000 | 5.02 | 24.989 | 12 |
| 110 | B 1 | −0.0142 −0.0141 0.0000 | 6.33 | 31.955 | 12 |
| 111 | B 1 | 0.0076 −0.0038 −0.0181 | 6.04 | 29.671 | 13 |
| 112 | B 3 | −0.0140 0.0143 −0.0000 | 5.20 | 25.741 | 13 |
| 113 | B 3 | −0.0142 −0.0141 0.0000 | 6.83 | 34.898 | 13 |
| 114 | B 3 | 0.0076 −0.0038 −0.0181 | 6.67 | 33.035 | 13 |
| 115 | B 5 | −0.0140 0.0143 −0.0000 | 7.32 | 36.619 | 13 |
| 116 | B 5 | −0.0142 −0.0141 0.0000 | 6.81 | 33.785 | 13 |
| 117 | B 5 | 0.0076 −0.0038 −0.0181 | 4.31 | 21.900 | 12 |
| 118 | B 7 | −0.0140 0.0143 −0.0000 | 6.78 | 33.059 | 11 |
| 119 | B 7 | −0.0142 −0.0141 0.0000 | 6.54 | 31.802 | 12 |
| 120 | B 7 | 0.0076 −0.0038 −0.0181 | 5.67 | 28.440 | 12 |
| 121 | B 9 | −0.0140 0.0143 −0.0000 | 4.36 | 22.297 | 13 |
| 122 | B 9 | −0.0142 −0.0141 0.0000 | 6.67 | 33.538 | 13 |
| 123 | B 9 | 0.0076 −0.0038 −0.0181 | 6.02 | 29.390 | 12 |
| 124 | B 11 | −0.0140 0.0143 −0.0000 | 5.22 | 26.293 | 13 |
| 125 | B 11 | −0.0142 −0.0141 0.0000 | 6.95 | 35.335 | 12 |
| 126 | B 11 | 0.0076 −0.0038 −0.0181 | 6.22 | 30.411 | 12 |
| 127 | B 13 | −0.0140 0.0143 −0.0000 | 7.67 | 38.027 | 12 |
| 128 | B 13 | −0.0142 −0.0141 0.0000 | 5.69 | 27.919 | 12 |
| 129 | B 13 | 0.0076 −0.0038 −0.0181 | 4.90 | 24.755 | 12 |
| 130 | B 15 | −0.0140 0.0143 −0.0000 | 7.14 | 35.296 | 12 |
| 131 | B 15 | −0.0142 −0.0141 0.0000 | 5.89 | 28.844 | 13 |
| 132 | B 15 | 0.0076 −0.0038 −0.0181 | 5.96 | 29.840 | 13 |
| 133 | B 17 | −0.0140 0.0143 −0.0000 | 5.19 | 26.158 | 12 |
| 134 | B 17 | −0.0142 −0.0141 0.0000 | 6.06 | 30.010 | 13 |
| 135 | B 17 | 0.0076 −0.0038 −0.0181 | 6.07 | 30.286 | 13 |
| 136 | B 19 | −0.0140 0.0143 −0.0000 | 5.30 | 26.517 | 13 |
| 137 | B 19 | −0.0142 −0.0141 0.0000 | 6.13 | 31.513 | 12 |
| 138 | B 19 | 0.0076 −0.0038 −0.0181 | 6.97 | 34.469 | 12 |
| 139 | B 21 | −0.0140 0.0143 −0.0000 | 7.08 | 35.272 | 12 |
| 140 | B 21 | −0.0142 −0.0141 0.0000 | 6.48 | 32.188 | 13 |
| 141 | B 21 | 0.0076 −0.0038 −0.0181 | 4.98 | 25.302 | 12 |
| 142 | B 23 | −0.0140 0.0143 −0.0000 | 6.96 | 34.397 | 12 |
| 143 | B 23 | −0.0142 −0.0141 0.0000 | 6.56 | 31.854 | 13 |
| 144 | B 23 | 0.0076 −0.0038 −0.0181 | 5.56 | 27.639 | 12 |
| 145 | O 25 | −0.0140 0.0143 −0.0000 | 2.30 | 11.326 | 13 |
| 146 | O 25 | −0.0142 −0.0141 0.0000 | 8.93 | 44.974 | 13 |
| 147 | O 25 | 0.0076 −0.0038 −0.0181 | 4.24 | 21.619 | 12 |
| 148 | O 27 | −0.0140 0.0143 −0.0000 | 6.15 | 30.681 | 13 |
| 149 | O 27 | −0.0142 −0.0141 0.0000 | 3.13 | 15.578 | 13 |
| 150 | O 27 | 0.0076 −0.0038 −0.0181 | 6.28 | 31.530 | 13 |
| 151 | O 29 | −0.0140 0.0143 −0.0000 | 4.71 | 23.337 | 13 |
| 152 | O 29 | −0.0142 −0.0141 0.0000 | 2.82 | 13.828 | 12 |
| 153 | O 29 | 0.0076 −0.0038 −0.0181 | 6.95 | 35.974 | 14 |
| 154 | O 31 | −0.0140 0.0143 −0.0000 | 4.91 | 24.573 | 12 |
| 155 | O 31 | −0.0142 −0.0141 0.0000 | 4.37 | 22.009 | 11 |
| 156 | O 31 | 0.0076 −0.0038 −0.0181 | 6.58 | 32.675 | 13 |
| 157 | O 33 | −0.0140 0.0143 −0.0000 | 4.97 | 25.435 | 13 |
| 158 | O 33 | −0.0142 −0.0141 0.0000 | 6.93 | 34.838 | 13 |
| 159 | O 33 | 0.0076 −0.0038 −0.0181 | 2.93 | 14.742 | 13 |
| 160 | O 35 | −0.0140 0.0143 −0.0000 | 3.98 | 20.428 | 11 |
| 161 | O 35 | −0.0142 −0.0141 0.0000 | 8.96 | 44.690 | 12 |
| 162 | O 35 | 0.0076 −0.0038 −0.0181 | 3.63 | 17.518 | 12 |
| 163 | O 37 | −0.0140 0.0143 −0.0000 | 9.17 | 46.109 | 14 |
| 164 | O 37 | −0.0142 −0.0141 0.0000 | 2.85 | 14.483 | 13 |
| 165 | O 37 | 0.0076 −0.0038 −0.0181 | 4.81 | 23.523 | 13 |
| 166 | O 39 | −0.0140 0.0143 −0.0000 | 2.35 | 11.334 | 12 |
| 167 | O 39 | −0.0142 −0.0141 0.0000 | 9.26 | 47.060 | 12 |
| 168 | O 39 | 0.0076 −0.0038 −0.0181 | 4.45 | 22.930 | 13 |
| 169 | O 41 | −0.0140 0.0143 −0.0000 | 6.07 | 29.757 | 13 |
| 170 | O 41 | −0.0142 −0.0141 0.0000 | 3.24 | 15.783 | 13 |
| 171 | O 41 | 0.0076 −0.0038 −0.0181 | 6.40 | 32.336 | 12 |
| 172 | O 43 | −0.0140 0.0143 −0.0000 | 4.63 | 23.068 | 12 |
| 173 | O 43 | −0.0142 −0.0141 0.0000 | 2.83 | 14.441 | 12 |
| 174 | O 43 | 0.0076 −0.0038 −0.0181 | 6.85 | 34.684 | 11 |
| 175 | O 45 | −0.0140 0.0143 −0.0000 | 4.94 | 24.605 | 11 |
| 176 | O 45 | −0.0142 −0.0141 0.0000 | 4.40 | 21.967 | 12 |
| 177 | O 45 | 0.0076 −0.0038 −0.0181 | 6.38 | 31.489 | 12 |
| 178 | O 47 | −0.0140 0.0143 −0.0000 | 4.76 | 24.850 | 12 |
| 179 | O 47 | −0.0142 −0.0141 0.0000 | 6.56 | 33.718 | 12 |
| 180 | O 47 | 0.0076 −0.0038 −0.0181 | 2.87 | 14.018 | 12 |
| 181 | O 49 | −0.0140 0.0143 −0.0000 | 4.80 | 24.002 | 13 |
| 182 | O 49 | −0.0142 −0.0141 0.0000 | 3.03 | 15.011 | 13 |
| 183 | O 49 | 0.0076 −0.0038 −0.0181 | 6.47 | 32.852 | 13 |
| 184 | O 51 | −0.0140 0.0143 −0.0000 | 9.21 | 46.123 | 12 |
| 185 | O 51 | −0.0142 −0.0141 0.0000 | 3.04 | 14.894 | 15 |
| 186 | O 51 | 0.0076 −0.0038 −0.0181 | 4.38 | 21.790 | 13 |
| 187 | O 53 | −0.0140 0.0143 −0.0000 | 2.32 | 11.094 | 12 |
| 188 | O 53 | −0.0142 −0.0141 0.0000 | 8.27 | 41.409 | 12 |
| 189 | O 53 | 0.0076 −0.0038 −0.0181 | 4.09 | 20.758 | 12 |
| 190 | O 55 | −0.0140 0.0143 −0.0000 | 4.04 | 20.272 | 13 |
| 191 | O 55 | −0.0142 −0.0141 0.0000 | 9.48 | 47.331 | 12 |
| 192 | O 55 | 0.0076 −0.0038 −0.0181 | 3.36 | 16.590 | 13 |
| 193 | O 57 | −0.0140 0.0143 −0.0000 | 6.22 | 31.215 | 11 |
| 194 | O 57 | −0.0142 −0.0141 0.0000 | 3.03 | 15.329 | 12 |
| 195 | O 57 | 0.0076 −0.0038 −0.0181 | 6.22 | 31.102 | 12 |
| 196 | O 59 | −0.0140 0.0143 −0.0000 | 4.77 | 23.795 | 13 |
| 197 | O 59 | −0.0142 −0.0141 0.0000 | 4.15 | 20.695 | 12 |
| 198 | O 59 | 0.0076 −0.0038 −0.0181 | 6.34 | 31.980 | 14 |
| 199 | O 61 | −0.0140 0.0143 −0.0000 | 4.82 | 24.066 | 13 |
| 200 | O 61 | −0.0142 −0.0141 0.0000 | 6.59 | 33.533 | 12 |
| 201 | O 61 | 0.0076 −0.0038 −0.0181 | 2.95 | 14.651 | 12 |
| 202 | O 63 | −0.0140 0.0143 −0.0000 | 4.01 | 20.582 | 15 |
| 203 | O 63 | −0.0142 −0.0141 0.0000 | 8.16 | 40.511 | 13 |
| 204 | O 63 | 0.0076 −0.0038 −0.0181 | 3.36 | 16.141 | 12 |
| 205 | O 65 | −0.0140 0.0143 −0.0000 | 9.22 | 46.353 | 12 |
| 206 | O 65 | −0.0142 −0.0141 0.0000 | 2.72 | 13.843 | 13 |
| 207 | O 65 | 0.0076 −0.0038 −0.0181 | 4.71 | 22.992 | 13 |
| 208 | Sr 67 | −0.0140 0.0143 −0.0000 | 1.46 | 7.393 | 13 |
| 209 | Sr 67 | −0.0142 −0.0141 0.0000 | 1.04 | 5.014 | 13 |
| 210 | Sr 67 | 0.0076 −0.0038 −0.0181 | 1.44 | 7.351 | 12 |
| 211 | Sr 69 | −0.0140 0.0143 −0.0000 | 1.56 | 7.601 | 13 |
| 212 | Sr 69 | −0.0142 −0.0141 0.0000 | 1.00 | 4.643 | 13 |
| 213 | Sr 69 | 0.0076 −0.0038 −0.0181 | 1.40 | 7.112 | 14 |
| 214 | Sn 71 | −0.0140 0.0143 −0.0000 | 1.51 | 8.264 | 12 |
| 215 | Sn 71 | −0.0142 −0.0141 0.0000 | 0.91 | 4.236 | 12 |
| 216 | Sn 71 | 0.0076 −0.0038 −0.0181 | 0.89 | 5.130 | 12 |

## The run that the report quotes

```
DAV:   8    -0.739135307244E+03    0.28904E-03   -0.28290E-03  7832   0.277E-01    0.309E-01
DAV:   9    -0.739135216126E+03    0.91119E-04   -0.59573E-04  8240   0.233E-01    0.139E-01
DAV:  10    -0.739135203724E+03    0.12401E-04   -0.17507E-04  7712   0.488E-02    0.414E-02
DAV:  11    -0.739135188287E+03    0.15437E-04   -0.18829E-05  5896   0.351E-02    0.103E-02
DAV:  12    -0.739135186070E+03    0.22173E-05   -0.69751E-06  4296   0.192E-02    0.785E-03
DAV:  13    -0.739135189060E+03   -0.29908E-05   -0.16375E-06  3464   0.215E-02    0.551E-03
DAV:  14    -0.739135188175E+03    0.88517E-06   -0.12112E-06  3448   0.147E-02
   1 F= -.73913519E+03 E0= -.73913519E+03  d E =-.175315E-32
```

```
  FREE ENERGIE OF THE ION-ELECTRON SYSTEM (eV)
  ---------------------------------------------------
  free  energy   TOTEN  =      -739.13518818 eV

  energy  without entropy=     -739.13518818  energy(sigma->0) =     -739.13518818
 POSITION                                       TOTAL-FORCE (eV/Angst)
 -----------------------------------------------------------------------------------
      6.14389      4.41989      2.60592        -0.004124     -0.009475     -0.130840
      6.04437     -1.75736      2.60862        -0.002751     -0.001897      0.002505
     -1.16957      1.18148      5.61642        -0.005578     -0.007365      0.008146
      4.95881      1.18019      5.61646         0.003911     -0.008463      0.008529
      6.50065      0.73550      3.49663         0.001364     -0.001769     -0.000643
      0.37227      0.73678      3.49660         0.002984      0.027111      0.001292
      7.73759     -2.27155      0.64944         0.007699     -0.004134     -0.003418
      7.83712      3.90570      0.64674        -0.015990      0.004517     -0.021101
     -0.28309      1.42223      7.94761        -0.007130      0.004211      0.008336
      5.84530      1.42095      7.94764         0.010224     -0.008591     -0.006251
      2.02798      2.68639      2.94515        -0.005637      0.002387      0.004045
      8.15636      2.68510      2.94518        -0.002009      0.001170     -0.000088
      3.55143      2.23771      0.84345         0.021228      0.002668     -0.019846
      9.67981      2.23642      0.84348         0.004324      0.001597     -0.006360
      1.39616      0.89229      5.97720         0.003396      0.004577      0.003900
      7.52454      0.89101      5.97723        -0.006495     -0.007142      0.019271
      2.94657      2.93526      5.26707        -0.001848      0.008570      0.008689
      2.84704     -3.24199      5.26977        -0.001565      0.002956      0.006967
      5.25202      4.19156      0.26836         0.019706     -0.161215     -0.309280
      5.15250     -1.98569      0.27105        -0.005205     -0.005789      0.000331
      3.39086      5.42935      6.19090         0.002244      0.004847      0.032013
      3.29133     -0.74790      6.19360         0.005465     -0.004324     -0.003044
      4.62082      2.40080      3.30845        -0.014203     -0.025694     -0.005156
      4.52130     -3.77644      3.31114        -0.001896      0.009881      0.003942
      5.33831      3.61276      3.52113        -0.004565      0.070175     -0.080810
      5.23878     -2.56449      3.52383         0.000929     -0.004700     -0.004742
      7.16655     -2.65447      2.01365         0.001776     -0.001541      0.003118
      7.26607      3.52278      2.01096         0.012690     -0.012183      0.027297
      5.34165      4.86998      1.48242         0.012298      0.222948      0.744320
      5.23449     -1.30345      1.50320         0.003461      0.001698     -0.006119
      3.26863      5.82391      7.68084         0.067619     -0.046456     -0.108389
      3.16911     -0.35334      7.68354        -0.000989      0.000107      0.003390
      0.48857     -0.68975      3.38117        -0.057801     -0.020789     -0.058109
      6.61695     -0.69104      3.38120        -0.001527      0.003395     -0.004500
      4.60419      6.00220      5.64185         0.005979      0.006597     -0.008984
      4.50467     -0.17505      5.64455        -0.005602      0.005414      0.002682
      8.24800     -0.24003      5.51907         0.000073     -0.002188     -0.007023
      2.11962     -0.23875      5.51904        -0.004846     -0.001930      0.000024
      8.47525     -1.07636      0.85822        -0.000547     -0.005618      0.002949
      2.34687     -1.07508      0.85819         0.003647     -0.003261     -0.000443
      0.85924      0.51514      7.34297         0.008374     -0.001609     -0.000648
      6.98763      0.51385      7.34300        -0.028142      0.011219     -0.067794
      5.09348      1.90426      6.82519        -0.006627      0.002004     -0.003222
     -1.03490      1.90554      6.82516        -0.001691     -0.001225     -0.003852
      6.35653      1.12581      5.01701        -0.002151      0.003818     -0.004001
      0.22815      1.12709      5.01698         0.003006     -0.003474     -0.001509
      3.73724      0.81228      0.67864        -0.014319     -0.004424      0.002222
      9.86562      0.81099      0.67867        -0.010083      0.000539      0.007021
      2.18358      3.43385      4.15646         0.001104      0.001921     -0.006706
      2.08406     -2.74340      4.15916        -0.002515      0.003873     -0.004297
      5.31006      1.24637      2.85892         0.001578      0.008735      0.000490
      5.21053     -4.93088      2.86162         0.005944     -0.015311     -0.004165
      8.23410      2.13986      6.18448         0.007577      0.003497     -0.002858
      2.10572      2.14114      6.18445         0.004057     -0.004959     -0.003817
      1.59727      1.34181      3.03625        -0.004215     -0.004665      0.001644
      7.72565      1.34052      3.03628         0.001233     -0.001416     -0.000093
      4.04781      2.02641      4.68556         0.003786      0.002925     -0.006199
      3.94829     -4.15084      4.68826        -0.000175     -0.002022     -0.002623
      3.43980      2.62614      2.33042         0.005232      0.005998      0.007304
      3.34028     -3.55111      2.33312         0.003204     -0.001203      0.001453
      3.49943      3.98882      6.08021        -0.000411     -0.016018     -0.006643
      3.39991     -2.18843      6.08290        -0.001789     -0.003482     -0.000238
      4.79984      2.81325      0.28727        -0.024465     -0.048954     -0.008068
      4.70032     -3.36400      0.28997        -0.005484      0.008776      0.004642
      8.44548     -3.40835      0.16601        -0.006571      0.000551      0.005303
      8.54501      2.76890      0.16331         0.002232     -0.006662      0.005820
      9.37766     -0.53001      3.11026        -0.002899      0.003497     -0.007411
      3.24927     -0.52873      3.11023         0.006145      0.000437     -0.004817
      6.27565      4.14196      5.77167         0.003905     -0.000325      0.014329
      6.17612     -2.03529      5.77436         0.006296      0.004209      0.007502
      6.24463      1.02501      0.32793        -0.000991      0.015254     -0.009548
      6.14511     -5.15224      0.33063         0.008145     -0.001807     -0.015822
 -----------------------------------------------------------------------------------
    total drift:                               -0.000315      0.001755     -0.002792
```

## Frequencies at the wave vectors that the supercell holds, in THz

(0.500, 0.500, 0.500): 1.21 2.77 3.03 3.19 3.37 3.63 3.80 3.91 4.25 4.70 5.12 5.74 6.09 6.38 6.61 6.79 7.15 7.21 7.74 7.80 8.10 8.49 9.27 9.45 9.90 10.08 10.11 10.46 11.22 11.33 11.90 11.98 12.07 12.31 12.37 13.20 14.08 14.12 14.32 14.38 14.46 15.29 15.97 16.13 16.29 16.35 16.72 16.74 17.73 18.03 18.36 18.45 18.49 18.78 19.30 19.56 19.75 19.90 20.32 20.43 20.75 20.84 21.14 21.24 21.60 21.80 22.31 22.49 22.58 22.93 23.45 23.69 24.17 24.21 24.51 25.08 25.49 25.74 26.71 26.99 27.59 28.21 28.29 28.50 29.12 29.71 29.77 30.11 30.43 30.58 30.90 31.39 31.53 31.67 32.25 32.40 33.66 33.83 34.11 34.29 34.46 34.94 35.28 35.61 36.00 36.61 37.17 37.61

Further known sources of error: the phonons' missing dipole–dipole term.
